# A comparison of methods: Bi3SbW3I32 (part 2 of 2)

The nominal charges in Bi3SbW3I32 are Bi +3, Sb +5, W +6 and I -1.

VASP's OUTCAR for SbI3, relaxed in r2SCAN+D3(BJ)
  FREE ENERGIE OF THE ION-ELECTRON SYSTEM (eV)
  ---------------------------------------------------
  free  energy   TOTEN  =      -203.03973831 eV
  energy  without entropy=     -203.03973831  energy(sigma->0) =     -203.03973831
 Edisp (eV)   -1.18830
  in kB      -0.64535    -0.64535    -0.57448     0.00000     0.00000    -0.00000
  external pressure =       -0.62 kB  Pullay stress =        0.00 kB
 VOLUME and BASIS-vectors are now :
 -----------------------------------------------------------------------------
  energy-cutoff  :      600.00
  volume of cell :      334.38
      direct lattice vectors                 reciprocal lattice vectors
    -3.729089321  6.458972169 -0.000000000    -0.134080993  0.077411698  0.048021323
     3.729089321  6.458972169 -0.000000000     0.134080993  0.077411698  0.048021323
     0.000000000  4.305981446 -6.941360859     0.000000000 -0.000000000 -0.144063970
  length of vectors
     7.458178641  7.458178641  8.168473957     0.162099757  0.162099757  0.144063970

VASP's OUTCAR for SbI3, relaxed in r2SCAN+D4
  FREE ENERGIE OF THE ION-ELECTRON SYSTEM (eV)
  ---------------------------------------------------
  free  energy   TOTEN  =      -202.81871410 eV
  energy  without entropy=     -202.81871410  energy(sigma->0) =     -202.81871410
  Edisp (eV):   -0.95352
  in kB      -0.65026    -0.65026    -0.59614     0.00000    -0.00000     0.00000
  external pressure =       -0.63 kB  Pullay stress =        0.00 kB
 VOLUME and BASIS-vectors are now :
 -----------------------------------------------------------------------------
  energy-cutoff  :      600.00
  volume of cell :      338.73
      direct lattice vectors                 reciprocal lattice vectors
    -3.741221532  6.479985777 -0.000000000    -0.133646189  0.077160663  0.047713238
     3.741221532  6.479985777 -0.000000000     0.133646189  0.077160663  0.047713238
     0.000000000  4.319990518 -6.986181383     0.000000000 -0.000000000 -0.143139713
  length of vectors
     7.482443065  7.482443065  8.213954492     0.161529022  0.161529022  0.143139713

VASP's OUTCAR for SbI3, relaxed in r2SCAN+rVV10
  FREE ENERGIE OF THE ION-ELECTRON SYSTEM (eV)
  ---------------------------------------------------
  free  energy   TOTEN  =      -199.65626501 eV
  energy  without entropy=     -199.65626501  energy(sigma->0) =     -199.65626501
  in kB      -0.80917    -0.80917    -0.87267     0.00000    -0.00000     0.00000
  external pressure =       -0.83 kB  Pullay stress =        0.00 kB
 VOLUME and BASIS-vectors are now :
 -----------------------------------------------------------------------------
  energy-cutoff  :      600.00
  volume of cell :      333.07
      direct lattice vectors                 reciprocal lattice vectors
    -3.723477407  6.449252050  0.000000000    -0.134283076  0.077528370  0.048065918
     3.723477407  6.449252050  0.000000000     0.134283076  0.077528370 -0.096131836
    -3.723477407 -2.149750683 -6.934920769    -0.000000000  0.000000000 -0.144197754
  length of vectors
     7.446954814  7.446954814  8.159585655     0.162335841  0.182438819  0.144197754

VASP's OUTCAR for BiI3, relaxed in r2SCAN+D3(BJ)
  FREE ENERGIE OF THE ION-ELECTRON SYSTEM (eV)
  ---------------------------------------------------
  free  energy   TOTEN  =      -269.53073840 eV
  energy  without entropy=     -269.53073840  energy(sigma->0) =     -269.53073840
 Edisp (eV)   -1.17609
  in kB      -0.38853    -0.38853    -0.31169    -0.00000     0.00000     0.00000
  external pressure =       -0.36 kB  Pullay stress =        0.00 kB
 VOLUME and BASIS-vectors are now :
 -----------------------------------------------------------------------------
  energy-cutoff  :      600.00
  volume of cell :      349.09
      direct lattice vectors                 reciprocal lattice vectors
    -3.793687723  6.570859884  0.000000000    -0.131797880  0.076093542  0.047605517
     3.793687723  6.570859884  0.000000000     0.131797880  0.076093542  0.047605517
    -0.000000000  4.380573256 -7.001989542     0.000000000  0.000000000 -0.142816552
  length of vectors
     7.587375446  7.587375446  8.259375254     0.159459065  0.159459065  0.142816552

VASP's OUTCAR for BiI3, relaxed in r2SCAN+D4
  FREE ENERGIE OF THE ION-ELECTRON SYSTEM (eV)
  ---------------------------------------------------
  free  energy   TOTEN  =      -269.31386162 eV
  energy  without entropy=     -269.31386162  energy(sigma->0) =     -269.31386162
  Edisp (eV):   -0.94559
  in kB      -0.30779    -0.30779    -0.22617    -0.00000     0.00000     0.00000
  external pressure =       -0.28 kB  Pullay stress =        0.00 kB
 VOLUME and BASIS-vectors are now :
 -----------------------------------------------------------------------------
  energy-cutoff  :      600.00
  volume of cell :      353.56
      direct lattice vectors                 reciprocal lattice vectors
    -3.806467842  6.592995700  0.000000000    -0.131355372  0.075838059  0.047320361
     3.806467842  6.592995700  0.000000000     0.131355372  0.075838059  0.047320361
    -0.000000000  4.395330467 -7.044184130     0.000000000  0.000000000 -0.141961082
  length of vectors
     7.612935684  7.612935684  8.302978982     0.158886317  0.158886317  0.141961082

VASP's OUTCAR for BiI3, relaxed in r2SCAN+rVV10
  FREE ENERGIE OF THE ION-ELECTRON SYSTEM (eV)
  ---------------------------------------------------
  free  energy   TOTEN  =      -265.89535969 eV
  energy  without entropy=     -265.89535969  energy(sigma->0) =     -265.89535969
  in kB      -0.66082    -0.66082    -0.62747     0.00000     0.00000    -0.00000
  external pressure =       -0.65 kB  Pullay stress =        0.00 kB
 VOLUME and BASIS-vectors are now :
 -----------------------------------------------------------------------------
  energy-cutoff  :      600.00
  volume of cell :      346.87
      direct lattice vectors                 reciprocal lattice vectors
    -7.571518542 -0.000000000  0.000000000    -0.132073902 -0.076252903  0.095420705
     3.785759271 -6.557127403 -0.000000000     0.000000000 -0.152505806  0.047710352
     3.785759271  2.185709134  6.986603874     0.000000000 -0.000000000  0.143131057
  length of vectors
     7.571518542  7.571518542  8.241476286     0.179897559  0.159794551  0.143131057

VASP's OUTCAR for W3I7, relaxed in r2SCAN+D3(BJ)
  FREE ENERGIE OF THE ION-ELECTRON SYSTEM (eV)
  ---------------------------------------------------
  free  energy   TOTEN  =     -1345.34940400 eV
  energy  without entropy=    -1345.34940400  energy(sigma->0) =    -1345.34940400
 Edisp (eV)   -6.50783
  in kB      -1.02709    -1.05201    -1.16563     0.00000     0.00000     0.05637
  external pressure =       -1.08 kB  Pullay stress =        0.00 kB
 VOLUME and BASIS-vectors are now :
 -----------------------------------------------------------------------------
  energy-cutoff  :      600.00
  volume of cell :     1423.35
      direct lattice vectors                 reciprocal lattice vectors
     7.858552324 -7.532192194 -0.004166680     0.063633478 -0.066381737  0.016083092
     7.858552324  7.532192194 -0.004166680     0.063633478  0.066381737  0.016083092
    -3.039202106 -0.000000000 12.024739946     0.000044099 -0.000000000  0.083173028
  length of vectors
    10.885347089 10.885347089 12.402867419     0.093351059  0.093351059  0.083173039

VASP's OUTCAR for W3I7, relaxed in r2SCAN+D4
  FREE ENERGIE OF THE ION-ELECTRON SYSTEM (eV)
  ---------------------------------------------------
  free  energy   TOTEN  =     -1343.95800396 eV
  energy  without entropy=    -1343.95800396  energy(sigma->0) =    -1343.95800396
  Edisp (eV):   -4.99841
  in kB      -1.27198    -1.17971    -1.46341     0.00000    -0.00000     0.06627
  external pressure =       -1.31 kB  Pullay stress =        0.00 kB
 VOLUME and BASIS-vectors are now :
 -----------------------------------------------------------------------------
  energy-cutoff  :      600.00
  volume of cell :     1453.74
      direct lattice vectors                 reciprocal lattice vectors
     7.909957618 -7.621401009 -0.008338783     0.063228406 -0.065604736  0.016070814
     7.909957618  7.621401009 -0.008338783     0.063228406  0.065604736  0.016070814
    -3.065422404  0.000000000 12.060482763     0.000087434 -0.000000000  0.082937644
  length of vectors
    10.984227437 10.984227437 12.443956725     0.092520721  0.092520721  0.082937690

VASP's OUTCAR for W3I7, relaxed in r2SCAN+rVV10
  FREE ENERGIE OF THE ION-ELECTRON SYSTEM (eV)
  ---------------------------------------------------
  free  energy   TOTEN  =     -1327.53660446 eV
  energy  without entropy=    -1327.53660446  energy(sigma->0) =    -1327.53660446
  in kB      -1.29733    -1.27237    -1.27087    -0.00000     0.00000     0.01515
  external pressure =       -1.28 kB  Pullay stress =        0.00 kB
 VOLUME and BASIS-vectors are now :
 -----------------------------------------------------------------------------
  energy-cutoff  :      600.00
  volume of cell :     1424.24
      direct lattice vectors                 reciprocal lattice vectors
     7.860896804 -7.534044134 -0.030862913     0.063668001 -0.066365420  0.015798318
     7.860896804  7.534044134 -0.030862913     0.063668001  0.066365420  0.015798318
    -2.986525580 -0.000000000 12.035844986     0.000326521  0.000000000  0.083166173
  length of vectors
    10.888364069 10.888364069 12.400842696     0.093314362  0.093314362  0.083166814

VASP's OUTCAR for I, relaxed in r2SCAN+D3(BJ)
  FREE ENERGIE OF THE ION-ELECTRON SYSTEM (eV)
  ---------------------------------------------------
  free  energy   TOTEN  =       -98.80497091 eV
  energy  without entropy=      -98.80497091  energy(sigma->0) =      -98.80497091
 Edisp (eV)   -0.59128
  in kB      -0.00041    -0.04756    -0.86770     0.00000     0.00000     0.00000
  external pressure =       -0.31 kB  Pullay stress =        0.00 kB
 VOLUME and BASIS-vectors are now :
 -----------------------------------------------------------------------------
  energy-cutoff  :      600.00
  volume of cell :      166.64
      direct lattice vectors                 reciprocal lattice vectors
     3.726702229 -2.275924176  0.000000000     0.134166877 -0.219690974  0.000000000
     3.726702229  2.275924176  0.000000000     0.134166877  0.219690974  0.000000000
     0.000000000  0.000000000  9.823301582     0.000000000  0.000000000  0.101798768
  length of vectors
     4.366708183  4.366708183  9.823301582     0.257419648  0.257419648  0.101798768

VASP's OUTCAR for I, relaxed in r2SCAN+D4
  FREE ENERGIE OF THE ION-ELECTRON SYSTEM (eV)
  ---------------------------------------------------
  free  energy   TOTEN  =       -98.69804938 eV
  energy  without entropy=      -98.69804938  energy(sigma->0) =      -98.69804938
  Edisp (eV):   -0.47808
  in kB       0.06253    -0.05130    -0.73298     0.00000    -0.00000     0.00000
  external pressure =       -0.24 kB  Pullay stress =        0.00 kB
 VOLUME and BASIS-vectors are now :
 -----------------------------------------------------------------------------
  energy-cutoff  :      600.00
  volume of cell :      168.64
      direct lattice vectors                 reciprocal lattice vectors
     3.754386342 -2.284431397  0.000000000     0.133177557 -0.218872845  0.000000000
     3.754386342  2.284431397  0.000000000     0.133177557  0.218872845 -0.000000000
     0.000000000  0.000000000  9.831294341    -0.000000000  0.000000000  0.101716007
  length of vectors
     4.394774581  4.394774581  9.831294341     0.256206136  0.256206136  0.101716007

VASP's OUTCAR for I, relaxed in r2SCAN+rVV10
  FREE ENERGIE OF THE ION-ELECTRON SYSTEM (eV)
  ---------------------------------------------------
  free  energy   TOTEN  =       -97.37520958 eV
  energy  without entropy=      -97.37520958  energy(sigma->0) =      -97.37520958
  in kB      -0.29037    -0.89741    -0.94510     0.00000    -0.00000     0.00000
  external pressure =       -0.71 kB  Pullay stress =        0.00 kB
 VOLUME and BASIS-vectors are now :
 -----------------------------------------------------------------------------
  energy-cutoff  :      600.00
  volume of cell :      164.43
      direct lattice vectors                 reciprocal lattice vectors
     3.685454393 -2.285117922  0.000000000     0.135668481 -0.218807089  0.000000000
     3.685454393  2.285117922  0.000000000     0.135668481  0.218807089 -0.000000000
     0.000000000  0.000000000  9.762349878    -0.000000000  0.000000000  0.102434354
  length of vectors
     4.336396892  4.336396892  9.762349878     0.257453838  0.257453838  0.102434354

VASP's OUTCAR for I2 gas, relaxed in r2SCAN+D3(BJ)
  FREE ENERGIE OF THE ION-ELECTRON SYSTEM (eV)
  ---------------------------------------------------
  free  energy   TOTEN  =       -48.65975837 eV
  energy  without entropy=      -48.65975837  energy(sigma->0) =      -48.65975837
 Edisp (eV)   -0.01317
  in kB      -0.01304    -0.01306    -0.01501    -0.00027    -0.00021     0.00012
  external pressure =       -0.01 kB  Pullay stress =        0.00 kB
 VOLUME and BASIS-vectors are now :
 -----------------------------------------------------------------------------
  energy-cutoff  :      600.00
  volume of cell :     2071.44
      direct lattice vectors                 reciprocal lattice vectors
    12.469020000 -0.000000000 -0.000000000     0.080198765 -0.000000000 -0.000000000
     0.000000000 12.661640000 -0.000000000     0.000000000  0.078978710 -0.000000000
     0.000000000  0.000000000 13.120460000     0.000000000  0.000000000  0.076216840
  length of vectors
    12.469020000 12.661640000 13.120460000     0.080198765  0.078978710  0.076216840

VASP's OUTCAR for I2 gas, relaxed in r2SCAN+D4
  FREE ENERGIE OF THE ION-ELECTRON SYSTEM (eV)
  ---------------------------------------------------
  free  energy   TOTEN  =       -48.65735192 eV
  energy  without entropy=      -48.65735192  energy(sigma->0) =      -48.65735192
  Edisp (eV):   -0.01076
  in kB      -0.01305    -0.01310    -0.01515    -0.00030    -0.00028     0.00016
  external pressure =       -0.01 kB  Pullay stress =        0.00 kB
 VOLUME and BASIS-vectors are now :
 -----------------------------------------------------------------------------
  energy-cutoff  :      600.00
  volume of cell :     2071.44
      direct lattice vectors                 reciprocal lattice vectors
    12.469020000 -0.000000000 -0.000000000     0.080198765 -0.000000000 -0.000000000
     0.000000000 12.661640000 -0.000000000     0.000000000  0.078978710 -0.000000000
     0.000000000  0.000000000 13.120460000     0.000000000  0.000000000  0.076216840
  length of vectors
    12.469020000 12.661640000 13.120460000     0.080198765  0.078978710  0.076216840

VASP's OUTCAR for I2 gas, relaxed in r2SCAN+rVV10
  FREE ENERGIE OF THE ION-ELECTRON SYSTEM (eV)
  ---------------------------------------------------
  free  energy   TOTEN  =       -47.90329408 eV
  energy  without entropy=      -47.90329408  energy(sigma->0) =      -47.90329408
  in kB      -0.01284    -0.01298    -0.01533    -0.00009     0.00024    -0.00017
  external pressure =       -0.01 kB  Pullay stress =        0.00 kB
 VOLUME and BASIS-vectors are now :
 -----------------------------------------------------------------------------
  energy-cutoff  :      600.00
  volume of cell :     2071.44
      direct lattice vectors                 reciprocal lattice vectors
    12.469020000 -0.000000000 -0.000000000     0.080198765 -0.000000000 -0.000000000
     0.000000000 12.661640000 -0.000000000     0.000000000  0.078978710 -0.000000000
     0.000000000  0.000000000 13.120460000     0.000000000  0.000000000  0.076216840
  length of vectors
    12.469020000 12.661640000 13.120460000     0.080198765  0.078978710  0.076216840

VASP's OUTCAR for WI2, relaxed in r2SCAN+D3(BJ)
  FREE ENERGIE OF THE ION-ELECTRON SYSTEM (eV)
  ---------------------------------------------------
  free  energy   TOTEN  =     -1246.08129535 eV
  energy  without entropy=    -1246.08129535  energy(sigma->0) =    -1246.08129535
 Edisp (eV)   -5.78744
  in kB      -1.05049    -1.54334    -2.14796     0.00000    -0.00000     0.00000
  external pressure =       -1.58 kB  Pullay stress =        0.00 kB
 VOLUME and BASIS-vectors are now :
 -----------------------------------------------------------------------------
  energy-cutoff  :      600.00
  volume of cell :     1281.19
      direct lattice vectors                 reciprocal lattice vectors
     8.017041199 -6.302075458  0.000000000     0.062367149 -0.079338942  0.000000000
     8.017041199  6.302075458  0.000000000     0.062367149  0.079338942 -0.000000000
     0.000000000  0.000000000 12.678997916    -0.000000000  0.000000000  0.078870586
  length of vectors
    10.197504826 10.197504826 12.678997916     0.100917436  0.100917436  0.078870586

VASP's OUTCAR for WI2, relaxed in r2SCAN+D4
  FREE ENERGIE OF THE ION-ELECTRON SYSTEM (eV)
  ---------------------------------------------------
  free  energy   TOTEN  =     -1244.82298750 eV
  energy  without entropy=    -1244.82298750  energy(sigma->0) =    -1244.82298750
  Edisp (eV):   -4.43825
  in kB      -1.28142    -1.72090    -2.25121     0.00000    -0.00000     0.00000
  external pressure =       -1.75 kB  Pullay stress =        0.00 kB
 VOLUME and BASIS-vectors are now :
 -----------------------------------------------------------------------------
  energy-cutoff  :      600.00
  volume of cell :     1305.79
      direct lattice vectors                 reciprocal lattice vectors
     8.119045693 -6.324944250  0.000000000     0.061583592 -0.079052080  0.000000000
     8.119045693  6.324944250  0.000000000     0.061583592  0.079052080 -0.000000000
     0.000000000  0.000000000 12.713988022    -0.000000000  0.000000000  0.078653527
  length of vectors
    10.291929981 10.291929981 12.713988022     0.100208633  0.100208633  0.078653527

VASP's OUTCAR for WI2, relaxed in r2SCAN+rVV10
  FREE ENERGIE OF THE ION-ELECTRON SYSTEM (eV)
  ---------------------------------------------------
  free  energy   TOTEN  =     -1229.67976318 eV
  energy  without entropy=    -1229.67976318  energy(sigma->0) =    -1229.67976318
  in kB      -1.31606    -1.77031    -2.33692    -0.00000     0.00000     0.00000
  external pressure =       -1.81 kB  Pullay stress =        0.00 kB
 VOLUME and BASIS-vectors are now :
 -----------------------------------------------------------------------------
  energy-cutoff  :      600.00
  volume of cell :     1286.49
      direct lattice vectors                 reciprocal lattice vectors
     8.022931921 -6.314406063  0.000000000     0.062321356 -0.079184011  0.000000000
     8.022931921  6.314406063  0.000000000     0.062321356  0.079184011 -0.000000000
     0.000000000  0.000000000 12.697270096    -0.000000000  0.000000000  0.078757087
  length of vectors
    10.209758104 10.209758104 12.697270096     0.100767351  0.100767351  0.078757087

VASP's OUTCAR for SbI3 gas, relaxed in r2SCAN+D3(BJ)
  FREE ENERGIE OF THE ION-ELECTRON SYSTEM (eV)
  ---------------------------------------------------
  free  energy   TOTEN  =      -100.43397176 eV
  energy  without entropy=     -100.43397176  energy(sigma->0) =     -100.43397176
 Edisp (eV)   -0.06998
  in kB      -0.00802    -0.00445    -0.00427     0.00100     0.00113     0.00228
  external pressure =       -0.01 kB  Pullay stress =        0.00 kB
 VOLUME and BASIS-vectors are now :
 -----------------------------------------------------------------------------
  energy-cutoff  :      600.00
  volume of cell :     3073.30
      direct lattice vectors                 reciprocal lattice vectors
    13.674180000 -0.000000000 -0.000000000     0.073130528 -0.000000000 -0.000000000
     0.000000000 14.941680000  0.000000000     0.000000000  0.066926878 -0.000000000
     0.000000000  0.000000000 15.041940000     0.000000000 -0.000000000  0.066480786
  length of vectors
    13.674180000 14.941680000 15.041940000     0.073130528  0.066926878  0.066480786

VASP's OUTCAR for SbI3 gas, relaxed in r2SCAN+D4
  FREE ENERGIE OF THE ION-ELECTRON SYSTEM (eV)
  ---------------------------------------------------
  free  energy   TOTEN  =      -100.42049499 eV
  energy  without entropy=     -100.42049499  energy(sigma->0) =     -100.42049499
  Edisp (eV):   -0.05651
  in kB      -0.00768    -0.00435    -0.00421     0.00112     0.00117     0.00236
  external pressure =       -0.01 kB  Pullay stress =        0.00 kB
 VOLUME and BASIS-vectors are now :
 -----------------------------------------------------------------------------
  energy-cutoff  :      600.00
  volume of cell :     3073.30
      direct lattice vectors                 reciprocal lattice vectors
    13.674180000 -0.000000000 -0.000000000     0.073130528 -0.000000000 -0.000000000
     0.000000000 14.941680000  0.000000000     0.000000000  0.066926878 -0.000000000
     0.000000000  0.000000000 15.041940000     0.000000000 -0.000000000  0.066480786
  length of vectors
    13.674180000 14.941680000 15.041940000     0.073130528  0.066926878  0.066480786

VASP's OUTCAR for SbI3 gas, relaxed in r2SCAN+rVV10
  FREE ENERGIE OF THE ION-ELECTRON SYSTEM (eV)
  ---------------------------------------------------
  free  energy   TOTEN  =       -98.69669378 eV
  energy  without entropy=      -98.69669378  energy(sigma->0) =      -98.69669378
  in kB      -0.01314    -0.00950    -0.00942    -0.00033    -0.00004     0.00150
  external pressure =       -0.01 kB  Pullay stress =        0.00 kB
 VOLUME and BASIS-vectors are now :
 -----------------------------------------------------------------------------
  energy-cutoff  :      600.00
  volume of cell :     3073.30
      direct lattice vectors                 reciprocal lattice vectors
    13.674180000 -0.000000000 -0.000000000     0.073130528 -0.000000000 -0.000000000
     0.000000000 14.941680000  0.000000000     0.000000000  0.066926878 -0.000000000
     0.000000000  0.000000000 15.041940000     0.000000000 -0.000000000  0.066480786
  length of vectors
    13.674180000 14.941680000 15.041940000     0.073130528  0.066926878  0.066480786

VASP's OUTCAR for W, relaxed in r2SCAN+D3(BJ)
  FREE ENERGIE OF THE ION-ELECTRON SYSTEM (eV)
  ---------------------------------------------------
  free  energy   TOTEN  =       -53.81063779 eV
  energy  without entropy=      -53.80987433  energy(sigma->0) =      -53.81025606
 Edisp (eV)   -0.32914
  in kB      -7.83790    -7.83790    -7.83790    -0.00000    -0.00000    -0.00000
  external pressure =       -7.84 kB  Pullay stress =        0.00 kB
 VOLUME and BASIS-vectors are now :
 -----------------------------------------------------------------------------
  energy-cutoff  :      600.00
  volume of cell :       15.71
      direct lattice vectors                 reciprocal lattice vectors
    -1.577906466  1.577906466  1.577906466    -0.000000000  0.316875563  0.316875563
     1.577906466 -1.577906466  1.577906466     0.316875563 -0.000000000  0.316875563
     1.577906466  1.577906466 -1.577906466     0.316875563  0.316875563 -0.000000000
  length of vectors
     2.733014168  2.733014168  2.733014168     0.448129719  0.448129719  0.448129719

VASP's OUTCAR for W, relaxed in r2SCAN+D4
  FREE ENERGIE OF THE ION-ELECTRON SYSTEM (eV)
  ---------------------------------------------------
  free  energy   TOTEN  =       -53.70249614 eV
  energy  without entropy=      -53.70172411  energy(sigma->0) =      -53.70211012
  Edisp (eV):   -0.21979
  in kB      -8.37565    -8.37565    -8.37565    -0.00000    -0.00000    -0.00000
  external pressure =       -8.38 kB  Pullay stress =        0.00 kB
 VOLUME and BASIS-vectors are now :
 -----------------------------------------------------------------------------
  energy-cutoff  :      600.00
  volume of cell :       15.79
      direct lattice vectors                 reciprocal lattice vectors
    -1.580352000  1.580352000  1.580352000    -0.000000000  0.316385210  0.316385210
     1.580352000 -1.580352000  1.580352000     0.316385210 -0.000000000  0.316385210
     1.580352000  1.580352000 -1.580352000     0.316385210  0.316385210 -0.000000000
  length of vectors
     2.737249958  2.737249958  2.737249958     0.447436255  0.447436255  0.447436255

VASP's OUTCAR for W, relaxed in r2SCAN+rVV10
  FREE ENERGIE OF THE ION-ELECTRON SYSTEM (eV)
  ---------------------------------------------------
  free  energy   TOTEN  =       -53.14594857 eV
  energy  without entropy=      -53.14516862  energy(sigma->0) =      -53.14555860
  in kB      -8.05537    -8.05537    -8.05537    -0.00000    -0.00000    -0.00000
  external pressure =       -8.06 kB  Pullay stress =        0.00 kB
 VOLUME and BASIS-vectors are now :
 -----------------------------------------------------------------------------
  energy-cutoff  :      600.00
  volume of cell :       15.79
      direct lattice vectors                 reciprocal lattice vectors
    -1.580352364  1.580352364  1.580352364    -0.000000000  0.316385137  0.316385137
     1.580352364 -1.580352364  1.580352364     0.316385137 -0.000000000  0.316385137
     1.580352364  1.580352364 -1.580352364     0.316385137  0.316385137 -0.000000000
  length of vectors
     2.737250589  2.737250589  2.737250589     0.447436152  0.447436152  0.447436152

VASP's OUTCAR for BiI3 gas, relaxed in r2SCAN+D3(BJ)
  FREE ENERGIE OF THE ION-ELECTRON SYSTEM (eV)
  ---------------------------------------------------
  free  energy   TOTEN  =      -133.24828184 eV
  energy  without entropy=     -133.24828184  energy(sigma->0) =     -133.24828184
 Edisp (eV)   -0.06807
  in kB      -0.01564    -0.01731    -0.01699    -0.00338     0.00133    -0.00223
  external pressure =       -0.02 kB  Pullay stress =        0.00 kB
 VOLUME and BASIS-vectors are now :
 -----------------------------------------------------------------------------
  energy-cutoff  :      600.00
  volume of cell :     3197.36
      direct lattice vectors                 reciprocal lattice vectors
    14.550560000  0.000000000  0.000000000     0.068725877 -0.000000000 -0.000000000
     0.000000000 14.785570000  0.000000000     0.000000000  0.067633510 -0.000000000
     0.000000000  0.000000000 14.861900000     0.000000000 -0.000000000  0.067286148
  length of vectors
    14.550560000 14.785570000 14.861900000     0.068725877  0.067633510  0.067286148

VASP's OUTCAR for BiI3 gas, relaxed in r2SCAN+D4
  FREE ENERGIE OF THE ION-ELECTRON SYSTEM (eV)
  ---------------------------------------------------
  free  energy   TOTEN  =      -133.23545380 eV
  energy  without entropy=     -133.23545380  energy(sigma->0) =     -133.23545380
  Edisp (eV):   -0.05524
  in kB      -0.01551    -0.01724    -0.01715    -0.00358     0.00146    -0.00238
  external pressure =       -0.02 kB  Pullay stress =        0.00 kB
 VOLUME and BASIS-vectors are now :
 -----------------------------------------------------------------------------
  energy-cutoff  :      600.00
  volume of cell :     3197.36
      direct lattice vectors                 reciprocal lattice vectors
    14.550560000  0.000000000  0.000000000     0.068725877 -0.000000000 -0.000000000
     0.000000000 14.785570000  0.000000000     0.000000000  0.067633510 -0.000000000
     0.000000000  0.000000000 14.861900000     0.000000000 -0.000000000  0.067286148
  length of vectors
    14.550560000 14.785570000 14.861900000     0.068725877  0.067633510  0.067286148

VASP's OUTCAR for BiI3 gas, relaxed in r2SCAN+rVV10
  FREE ENERGIE OF THE ION-ELECTRON SYSTEM (eV)
  ---------------------------------------------------
  free  energy   TOTEN  =      -131.38443404 eV
  energy  without entropy=     -131.38443404  energy(sigma->0) =     -131.38443404
  in kB      -0.01929    -0.02006    -0.01896    -0.00097    -0.00070    -0.00035
  external pressure =       -0.02 kB  Pullay stress =        0.00 kB
 VOLUME and BASIS-vectors are now :
 -----------------------------------------------------------------------------
  energy-cutoff  :      600.00
  volume of cell :     3197.36
      direct lattice vectors                 reciprocal lattice vectors
    14.550560000  0.000000000  0.000000000     0.068725877 -0.000000000 -0.000000000
     0.000000000 14.785570000  0.000000000     0.000000000  0.067633510 -0.000000000
     0.000000000  0.000000000 14.861900000     0.000000000 -0.000000000  0.067286148
  length of vectors
    14.550560000 14.785570000 14.861900000     0.068725877  0.067633510  0.067286148
